# A search for the whole electrode reaction for F1-1: KRbTlP3O9

Its self-consistent runs, the preliminary ones and those for corrections included. Energies and band edges depend on the cutoff and k-points, and different programs and functionals share no zero
| Program | Functional | Cutoff (eV) | Cell | Å³/atom | k-points | Energy (eV) | Pressure (GPa) | Largest force (eV/Å) |
| --- | --- | --- | --- | --- | --- | --- | --- | --- |
| VASP | r2scan+rvv10 (spin) | 500 | K4P4O12 | 15.108 | 8 | −186.92475 |  | 0.0706 |
| VASP | r2scan+rvv10 | 600 | K4P4O12 | 14.535 | 6 | −187.02253 | 0.037 | 0.0201 |
| VASP | r2scan+rvv10 | 600 | K4P4O12 | 14.535 | 28 | −187.02270 | −0.005 | 0.0200 |
| VASP | r2scan+rvv10 (spin) | 500 | Rb4P4O12 | 16.598 | 8 | −217.75120 |  | 0.0317 |
| VASP | r2scan+rvv10 | 600 | Rb4P4O12 | 16.068 | 6 | −217.81595 | 0.047 | 0.0150 |
| VASP | r2scan+rvv10 | 600 | Rb4P4O12 | 16.068 | 25 | −217.81622 | 0.028 | 0.0167 |
| VASP | r2scan+rvv10 (spin) | 500 | Tl8P8O24 | 16.238 | 4 | −710.46755 |  | 0.1203 |
| VASP | r2scan+rvv10 | 600 | Tl8P8O24 | 15.539 | 3 | −710.66073 | 0.056 | 0.0112 |
| VASP | r2scan+rvv10 | 600 | Tl8P8O24 | 15.539 | 9 | −710.66923 | −0.011 | 0.0132 |
| VASP | r2scan+rvv10 (spin) | 500 | Li2O1 | 7.961 | 16 | −19.90133 |  | 0.0000 |
| VASP | r2scan+rvv10 | 600 | Li2O1 | 7.968 | 10 | −19.90801 | 0.002 | 0.0000 |
| VASP | r2scan+rvv10 | 600 | Li2O1 | 7.968 | 35 | −19.90823 | 0.003 | 0.0000 |
| VASP | r2scan+rvv10 (spin) | 500 | Li6P2 | 14.714 | 10 | −48.40952 |  | 0.0117 |
| VASP | r2scan+rvv10 | 600 | Li6P2 | 14.565 | 8 | −48.41711 | 0.006 | 0.0061 |
| VASP | r2scan+rvv10 | 600 | Li6P2 | 14.565 | 24 | −48.44381 | −0.128 | 0.0093 |
| VASP | r2scan+rvv10 (spin) | 500 | Li26Tl6 | 18.381 | 3 | −428.03733 |  | 0.1076 |
| VASP | r2scan+rvv10 | 600 | Li26Tl6 | 18.016 | 3 | −428.42109 | 0.024 | 0.0071 |
| VASP | r2scan+rvv10 | 600 | Li26Tl6 | 18.016 | 10 | −428.09430 | −0.121 | 0.0305 |
| VASP | r2scan+rvv10 (spin) | 500 | K1 | 78.046 | 8 | −8.09404 |  | 0.0000 |
| VASP | r2scan+rvv10 (spin) | 600 | K1 | 75.119 | 16 | −8.14689 | 0.005 | 0.0000 |
| VASP | r2scan+rvv10 (spin) | 600 | K1 | 75.106 | 16 | −8.14689 | 0.002 | 0.0000 |
| VASP | r2scan+rvv10 | 600 | K1 | 75.119 | 56 | −8.15328 | −0.009 | 0.0000 |
| VASP | r2scan+rvv10 (spin) | 500 | Rb1 | 95.681 | 12 | −15.84142 |  | 0.0000 |
| VASP | r2scan+rvv10 | 600 | Rb1 | 92.631 | 27 | −15.85300 | 0.000 | 0.0000 |
| VASP | r2scan+rvv10 | 600 | Rb1 | 92.631 | 126 | −15.86343 | −0.000 | 0.0000 |
| VASP | r2scan+rvv10 (spin) | 500 | Li3Tl1 | 18.099 | 8 | −65.79491 |  | 0.0000 |
| VASP | r2scan+rvv10 (spin) | 600 | Li3Tl1 | 18.146 | 10 | −65.77781 | −0.000 | 0.0000 |
| VASP | r2scan+rvv10 (spin) | 600 | Li3Tl1 | 18.147 | 10 | −65.77781 | −0.007 | 0.0000 |
| VASP | r2scan+rvv10 | 600 | Li3Tl1 | 18.146 | 72 | −65.81104 | −0.150 | 0.0000 |
